# Optical properties: Sr3Y13Al4, polymorph S6

Sr3Y13Al4 is treated as an alloy, with no charges.

Optical properties of Sr3Y13Al4 in polymorph S6
Structure: S6 (P1), 40 atoms
Method: independent electrons in r²SCAN+rVV10, with an assumed damping of 0.1 eV
Left out: excitons, local fields (not in the ±; a field response has them), transitions that need a phonon, spin–orbit coupling in the spectrum, bands over 20 eV up, off-diagonal parts between bands


VASP, squared plasma energy along x, y, z (eV²; no gap; filling smeared by 0.2 eV; no spin)
5×2×2: 2.983, 0.162, 0.481
6×2×2: 4.427, 0.142, 0.270
7×2×2: 3.582, 0.145, 0.328
mean: 3.664, 0.150, 0.360
used in its place: principal plasma energies from a separate interpolation of the bands in BoltzTraP2 (their errors aren't in the ± below), along their own axes: 0.498 eV along (0.00, -0.01, 1.00), 0.821 eV along (0.00, 1.00, 0.01) and 1.596 eV along (1.00, 0.00, 0.00)
no free electrons' plasma edge (ε₁ is already positive at 0.1 eV) along: x, y, z

Highest prominent peak of the loss function below 20 eV
11.9 eV: 3.45

Colour of reflected daylight (CIELAB)
L* 78, a* 0, b* 2

Values (of the mean spectrum of three close k-meshes; ± is their scatter, and at least the last digit; the count along a₂ and a₃ wasn't varied)
Plasma energy of the free electrons, as a root mean square (eV): 1.08
Least principal plasma energy (eV): 0.50
Greatest principal plasma energy (eV): 1.60
Reflectance at 193 nm (%): 32.4 ± 0.6
Reflectance at 450 nm (%): 51.8 ± 0.3
Reflectance at 589 nm (%): 54.5 ± 0.7
Reflectance at 1550 nm (%): 65.9 ± 0.6

Wall time and hardware
Rough PBE steps, only to start the orbitals (for the spectrum), in VASP at 600 eV, 40 atoms of S6 (P1), 28 k-points, 225 bands: 1375 s on 60 CPU cores (Intel(R) Xeon(R) Processor)
r²SCAN+rVV10, self-consistent (for the spectrum), in VASP at 600 eV, 40 atoms of S6 (P1), 28 k-points, 225 bands: 9896 s on 60 CPU cores (Intel(R) Xeon(R) Processor)
r²SCAN+rVV10, dielectric function at the held density (for the spectrum), in VASP at 600 eV, 40 atoms of S6 (P1), 12 k-points, 600 bands: 680 s on 60 CPU cores (Intel(R) Xeon(R) Processor)
r²SCAN+rVV10, dielectric function at the held density (for the spectrum; 2 runs of its k-mesh series together), in VASP at 600 eV, 40 atoms of S6 (P1), 16 k-points, 600 bands: 1983 s on 60 CPU cores (Intel(R) Xeon(R) Processor)
